# Powder patterns and thermal motion: TaVCu18As3PO24, polymorph F1

DFT here is VASP in r²SCAN+rVV10.

The nominal charges in TaVCu18As3PO24 are Ta +5, V +5, Cu +1, As +5, P +5 and O -2.

Conventional cell of ordering F1-7 at 300 K, from DFT's static cell and the learned potential's expansion by zero-point and thermal motion together
Polymorph F1 is an ensemble of orderings. Patterns were simulated for ordering F1-7 (P1, 48 atoms), ordering F1-1 (P1, 48 atoms) and ordering F1-11 (P1, 48 atoms), which stand for 47%, 47% and 6% of its weight at 300 K, each for itself and for any uncalculated orderings that are assigned to it. The drawn pattern is their sum with those weights. Each is a periodic ordering, so disorder within a crystal isn't included. The tables here are for ordering F1-7 alone.
| Space group | a (Å) | b | c | α (°) | β | γ |
| --- | --- | --- | --- | --- | --- | --- |
| P1 | 7.996 | 8.383 | 9.492 | 90.5 | 95.4 | 109.1 |

Its highest X-ray peaks from 2θ = 3.1° to 70°, simulated for a wavelength of 1.5406 Å and lines 0.12° wide, each given by the reflection that adds the most at its top
| h k l | d (Å) | 2θ (°) | Peak's height (highest = 100) |
| --- | --- | --- | --- |
| 0 0 3 | 3.147 | 28.34 | 39 |
| 2 1 −1 | 2.973 | 30.03 | 96 |
| −1 3 1 | 2.675 | 33.48 | 73 |
| 2 −2 2 | 2.649 | 33.81 | 100 |
| 1 0 −4 | 2.321 | 38.76 | 45 |
| −3 2 2 | 2.302 | 39.09 | 40 |

Mean square displacements in ordering F1-7 at 300 K, in the learned potential (Å²)
| O | P | V | Cu | As | Ta |
| --- | --- | --- | --- | --- | --- |
| 0.0164 | 0.0100 | 0.0108 | 0.0183 | 0.0097 | 0.0110 |

Limits and warnings
Texture, absorption, anomalous scattering and diffuse scattering are left out.
The peaks' angles have no error bar, since the learned potential's relaxed structure is too far from DFT's for their lines to be compared.
Each ordering is periodic, so lines that come only from its order would be weaker, broader or absent in a disordered sample.
For these phonons DFT's structure of ordering F1-7 was relaxed afresh in the learned potential, which changed it by 5.6% in volume and up to 0.64 Å in an atom's place. Only the thermal motion and expansion come from the result, which can differ from the search's structure too.
For these phonons DFT's structure of ordering F1-1 was relaxed afresh in the learned potential, which changed it by 5.7% in volume and up to 0.74 Å in an atom's place. Only the thermal motion and expansion come from the result, which can differ from the search's structure too.
For these phonons DFT's structure of ordering F1-11 was relaxed afresh in the learned potential, which changed it by 5.2% in volume and up to 0.61 Å in an atom's place. Only the thermal motion and expansion come from the result, which can differ from the search's structure too.
With the force constants interpolated between the supercell's own wave vectors, ordering F1-11 has imaginary modes down to 0.32i THz, which are left out of any sum that meets them. At q = (−2/11, 2/11, −1/11) in the conventional cell's reciprocal axes, interpolation gives 0.32i THz, and a supercell that holds that wave vector gives 0.40 THz. So that mode is an artefact of the interpolation. False softness tends to overstate the atoms' thermal motion, and makes other values that hang on the lowest modes less sure.
For Cu in ordering F1-7 48% of the rms force isn't harmonic at 600 K, so that element's motion is rough from there.
For Cu in ordering F1-1 47% of the rms force isn't harmonic at 600 K, so that element's motion is rough from there.
For Cu in ordering F1-11 48% of the rms force isn't harmonic at 600 K, so that element's motion is rough from there.
No separate long-range electric term is added to the phonons, so the splitting of longitudinal from transverse optical modes is missing at Γ and rough near it.
